# A pull to the peak of the stress for F1-1: LiScAlPbBr9

Its self-consistent runs. A gap that is reported also takes in k-points off these meshes
| Program | Functional | Cutoff (eV) | Cell | Å³/atom | k-points | Energy (eV) | Band edges on its mesh (eV) | Pressure (GPa) | Largest force (eV/Å) |
| --- | --- | --- | --- | --- | --- | --- | --- | --- | --- |
| Our DFT code | r2scan+rvv10 | 500 | Li2Pb2Sc2Al2Br18 | 31.147 | 13 | −79890.57144 | 1.7595 5.2127 | −0.114 | 0.0024 |
| Our DFT code | r2scan+rvv10 | 500 | Li2Pb2Sc2Al2Br18 | 31.459 | 13 | −79890.56347 | 1.6647 5.1232 | −0.236 | 0.0026 |
| Our DFT code | r2scan+rvv10 | 500 | Li2Pb2Sc2Al2Br18 | 31.459 | 13 | −79890.56309 | 1.6504 5.1130 | −0.227 | 0.0024 |
| Our DFT code | r2scan+rvv10 | 500 | Li2Pb2Sc2Al2Br18 | 31.145 | 13 | −79890.56816 | 1.7535 5.2151 | −0.104 | 0.0010 |
| Our DFT code | r2scan+rvv10 | 500 | Li2Pb2Sc2Al2Br18 | 31.145 | 13 | −79890.56646 | 1.7641 5.2099 | −0.142 | 0.0013 |
| Our DFT code | r2scan+rvv10 | 500 | Li2Pb2Sc2Al2Br18 | 31.145 | 13 | −79890.56774 | 1.7608 5.2169 | −0.105 | 0.0018 |
| Our DFT code | r2scan+rvv10 | 500 | Li2Pb2Sc2Al2Br18 | 31.022 | 13 | −79890.57226 | 1.8024 5.2524 | −0.061 | 0.0017 |
| Our DFT code | r2scan+rvv10 | 500 | Li2Pb2Sc2Al2Br18 | 31.023 | 13 | −79890.51154 | 1.7991 5.2497 | 0.015 | 0.0023 |
| Our DFT code | r2scan+rvv10 | 500 | Li2Pb2Sc2Al2Br18 | 31.462 | 13 | −79890.52512 | 1.6533 5.1232 | −0.146 | 0.0016 |
| Our DFT code | r2scan+rvv10 | 500 | Li2Pb2Sc2Al2Br18 | 31.421 | 13 | −79890.52622 | 1.6682 5.1374 | −0.133 | 0.0021 |
| Our DFT code | r2scan+rvv10 | 500 | Li2Pb2Sc2Al2Br18 | 31.365 | 13 | −79890.52651 | 1.6860 5.1539 | −0.114 | 0.0007 |
| Our DFT code | r2scan+rvv10 | 500 | Li2Pb2Sc2Al2Br18 | 31.348 | 13 | −79890.52653 | 1.6913 5.1591 | −0.107 | 0.0012 |
| Our DFT code | r2scan+rvv10 | 500 | Li2Pb2Sc2Al2Br18 | 31.027 | 13 | −79890.55851 | 1.7982 5.2497 | −0.047 | 0.0022 |
| Our DFT code | r2scan+rvv10 | 500 | Li2Pb2Sc2Al2Br18 | 31.180 | 13 | −79890.55956 | 1.7469 5.2034 | −0.106 | 0.0022 |
| Our DFT code | r2scan+rvv10 | 500 | Li2Pb2Sc2Al2Br18 | 31.335 | 13 | −79890.54240 | 1.6935 5.1582 | −0.136 | 0.0021 |
| Our DFT code | r2scan+rvv10 | 500 | Li2Pb2Sc2Al2Br18 | 31.305 | 13 | −79890.54307 | 1.7055 5.1702 | −0.123 | 0.0021 |
| Our DFT code | r2scan+rvv10 | 500 | Li2Pb2Sc2Al2Br18 | 31.292 | 13 | −79890.54318 | 1.7108 5.1756 | −0.115 | 0.0020 |
| Our DFT code | r2scan+rvv10 | 500 | Li2Pb2Sc2Al2Br18 | 31.396 | 13 | −79890.52628 | 1.6772 5.1453 | −0.125 | 0.0017 |
| Our DFT code | r2scan+rvv10 | 500 | Li2Pb2Sc2Al2Br18 | 31.364 | 13 | −79890.52649 | 1.6863 5.1541 | −0.113 | 0.0014 |
| Our DFT code | r2scan+rvv10 | 500 | Li2Pb2Sc2Al2Br18 | 31.344 | 13 | −79890.52653 | 1.6926 5.1606 | −0.106 | 0.0015 |
| Our DFT code | r2scan+rvv10 | 500 | Li2Pb2Sc2Al2Br18 | 31.237 | 13 | −79890.55159 | 1.7282 5.1897 | −0.112 | 0.0022 |
| Our DFT code | r2scan+rvv10 | 500 | Li2Pb2Sc2Al2Br18 | 31.320 | 13 | −79890.53469 | 1.7015 5.1682 | −0.110 | 0.0011 |
